# Thermal expansion and heat capacity: LiInAgAuI6, polymorph S109

The nominal charges in LiInAgAuI6 are Li +1, In +3, Ag +1, Au +1 and I -1.

Thermal expansion and heat capacity of polymorph S109, from harmonic phonons in the learned potential
| At 300 K | Value | Error bar | The bar covers |
| --- | --- | --- | --- |
| Volume expansion, first order (10⁻⁶/K) | 119.8 | ±41.2 | supercell, mesh and strain; the two theories |
| Grüneisen parameter, αBV/Cv | 1.18 | ±0.41 | supercell, mesh and strain; the two theories |
| Cp (J/(K mol of atoms)) | 25.43 | ±0.74 | supercell, mesh and strain; the expansion's bar |
| Vibrational entropy (J/(K mol of atoms)) | 52.84 | ±0.04 | supercell, mesh and strain |
| Static bulk modulus (GPa) | 10.8 | ±0.1 | supercell, mesh and strain |
| Cp (J/(g K)) | 0.214 | ±0.006 | supercell, mesh and strain; the expansion's bar |
| Debye temperature of the hot limit, from the mean square frequency (K) | 240 | not calculated | nothing |

Linear expansion of S109 at 300 K, to first order (10⁻⁶/K)
| Run | Along a | Along b | Along c | Least principal value | Middle | Greatest |
| --- | --- | --- | --- | --- | --- | --- |
| Main | 65.7 | 65.3 | 31.2 | −12.0 | 31.5 | 100.4 |
| Repeated with other settings | 70.1 | 72.3 | 29.4 | −17.9 | 36.2 | 108.3 |

Against temperature
| T (K) | Volume expansion, first order (10⁻⁶/K) | Volume expansion, quasi-harmonic over volume (10⁻⁶/K) | Cp, first order (J/(g K)) | Bulk modulus, quasi-harmonic over volume (GPa) |
| --- | --- | --- | --- | --- |
| 100 | 110.1 | 123.5 | 0.173 | 9.6 |
| 200 | 117.8 | none | 0.203 | none |
| 300 | 119.8 | none | 0.214 | none |

Sources of the error bar on the first-order volume expansion of S109, added in quadrature
| Source | Arithmetic | Change (10⁻⁶/K) |
| --- | --- | --- |
| supercell, mesh and strain | 126.50 − 119.80 | 6.70 |
| the two theories | (130.21 − 113.25) × 300/125 | 40.70 |

Limits and warnings
No bar covers anharmonicity beyond the quasi-harmonic level or the functional's error.
In S109 42% of the rms force at 300 K isn't harmonic, so its values at that temperature and above are rough.
No separate long-range electric term is added to the phonons, so the splitting of longitudinal from transverse optical modes is missing at Γ and rough near it.
Values above room temperature assume that the phase survives.

Wall time and hardware
The relaxation and the phonons at rest, under strain and at each volume, with their tests, in the learned potential, for S109 (20 atoms in the cell): 6 s on one H100 and 20 CPU cores, both shared with up to five other calculations.
